# Phonons of Au in DFT: KTlV6Ag2Au2O18

Calculated with VASP (r²SCAN+rVV10) and phonopy.

## The displacements

| Run | Atom | Displacement (Å) | Energy above the undisplaced cell (meV) | Restoring force over displacement (eV/Å²) | Electronic steps |
| --- | --- | --- | --- | --- | --- |
| 1 | Au 1 | −0.0047 −0.0189 −0.0047 | 1.23 | 6.080 | 9 |
| 2 | Au 1 | 0.0047 0.0189 0.0047 | 1.23 | 6.103 | 9 |

## The run that the report quotes

```
DAV:   3    -0.133454559903E+04   -0.18280E-01   -0.39256E-01 22796   0.296E+00    0.123E+00
DAV:   4    -0.133452301640E+04    0.22583E-01   -0.93340E-02 22792   0.198E+00    0.185E-01
DAV:   5    -0.133452383312E+04   -0.81672E-03   -0.37565E-03 22934   0.471E-01    0.103E-01
DAV:   6    -0.133452396319E+04   -0.13007E-03   -0.23660E-04 24232   0.104E-01    0.297E-02
DAV:   7    -0.133452399073E+04   -0.27538E-04   -0.19019E-05 19968   0.285E-02    0.104E-02
DAV:   8    -0.133452399487E+04   -0.41369E-05   -0.12908E-06  8888   0.113E-02    0.751E-03
DAV:   9    -0.133452399512E+04   -0.25808E-06   -0.10597E-06  8120   0.749E-03
   1 F= -.13345240E+04 E0= -.13345023E+04  d E =-.434809E-01
```

```
  FREE ENERGIE OF THE ION-ELECTRON SYSTEM (eV)
  ---------------------------------------------------
  free  energy   TOTEN  =     -1334.52399512 eV

  energy  without entropy=    -1334.48051421  energy(sigma->0) =    -1334.50225467
 POSITION                                       TOTAL-FORCE (eV/Angst)
 -----------------------------------------------------------------------------------
     -6.14942      0.01886      0.00471        -0.027092     -0.115928     -0.027092
     -6.15414      2.05138      2.05138        -0.001949      0.023516      0.027302
     -2.05138    -10.25690      2.05138         0.000036     -0.000800     -0.001634
     -2.05138     -8.20552      4.10276        -0.000064      0.001438     -0.000064
     -2.05138      0.00000      0.00000         0.000388     -0.000865     -0.000008
     -4.10276      0.00000      2.05138         0.009497     -0.007897      0.009497
     -6.15414     -6.15414      2.05138        -0.000031     -0.001205      0.000853
     -6.15414     -4.10276      4.10276        -0.000959      0.011930     -0.017645
     -6.15414      4.10276      0.00000         0.000216      0.005241      0.000216
     -2.05138     -8.20552     -0.00000         0.024798      0.021928     -0.001488
     -4.10276     -8.20552      2.05138        -0.000702      0.000504     -0.000702
     -4.10276     -6.15414      4.10276        -0.000455     -0.006734     -0.000649
     -4.10276      2.05138      0.00000         0.027302      0.023516     -0.001949
     -6.15414     -4.10276     -0.00000         0.000086      0.005245      0.000086
     -6.15414     -2.05138      2.05138        -0.000681      0.011644     -0.016443
     -4.10276     -6.15414     -0.00000         0.000853     -0.001205     -0.000031
     -4.10276     -4.10276      2.05138        -0.000163      0.000977     -0.000163
     -4.10276     -2.05138      4.10276         0.000507     -0.000864     -0.001996
     -2.05138     -6.15414      2.05138        -0.000649     -0.006734     -0.000455
     -2.05138     -4.10276      4.10276        -0.000848      0.000618     -0.000848
     -4.10276    -10.25690      4.10276        -0.001634     -0.000800      0.000036
     -6.15414      0.00000      4.10276        -0.000008     -0.000865      0.000388
     -2.05138    -12.30827      4.10276         0.009123     -0.007299      0.009123
     -2.05138     -4.10276     -0.00000        -0.017645      0.011930     -0.000959
     -6.15414     -8.20552      4.10276        -0.001488      0.021928      0.024798
     -4.10276     -2.05138     -0.00000        -0.016443      0.011644     -0.000681
     -2.05138     -2.05138      2.05138        -0.001996     -0.000864      0.000507
 -----------------------------------------------------------------------------------
    total drift:                                0.000387      0.000217      0.000387
```

## Frequencies at the wave vectors that the supercell holds, in THz

(0.333, 0.333, 0.333): 1.43 1.43 3.74

(−0.444, −0.111, −0.111): 1.51 1.83 4.00

(0.111, −0.222, −0.222): 1.73 1.73 3.52

(0.333, 0.000, −0.333): 2.00 3.40 3.49

(0.444, −0.222, 0.444): 2.21 2.90 3.95

Further known sources of error: the electrons' incomplete convergence; the form of the fit or interpolation.
